# Ordering by a cluster expansion and Monte Carlo: AlAg10B5Se6S8

DFT here is VASP in r²SCAN+rVV10.

## The cells

The lattice of AlAg10B5Se6S8 (F3), in its primitive cell (Å, degrees and fractional coordinates), with the shared sites' fillings B 0.833, Al 0.167; S 0.571, Se 0.429
P1; a 6.998, b 8.488, c 10.974, α 67.3, β 80.5, γ 76.0
S/Se 0.941 0.710 0.961
S/Se 0.556 0.190 0.370
S/Se 0.381 0.016 0.028
S/Se 0.614 0.204 0.650
S/Se 0.533 0.523 0.913
S/Se 0.015 0.429 0.825
S/Se 0.267 0.493 0.514
B/Al 0.402 0.241 0.528
Ag 0.510 0.917 0.347
Ag 0.355 0.786 0.630
Ag 0.444 0.291 0.838
B/Al 0.126 0.048 0.139
Ag 0.552 0.210 0.109
B/Al 0.198 0.659 0.349
Ag 0.061 0.106 0.827
S/Se 0.189 0.092 0.609
S/Se 0.724 0.705 0.603
S/Se 0.718 0.664 0.276
S/Se 0.193 0.605 0.201
S/Se 0.070 0.286 0.158
S/Se 0.141 0.898 0.339
S/Se 0.898 0.013 0.067
Ag 0.900 0.088 0.461
Ag 0.616 0.468 0.197
B/Al 0.984 0.460 0.995
Ag 0.843 0.428 0.500
B/Al 0.752 0.557 0.780
Ag 0.374 0.809 0.923
Ag 0.740 0.885 0.753
B/Al 0.931 0.750 0.135

The last line of VASP's OSZICAR on the fine mesh, in eV for the primitive cell
F3-1, 30 atoms: 1 F= -.38751667E+03 E0= -.38751667E+03  d E =-.788597-100
F3-51, 60 atoms: 1 F= -.77485080E+03 E0= -.77485080E+03  d E =-.806721E-53
F3-219, 60 atoms: 1 F= -.77463497E+03 E0= -.77463497E+03  d E =-.899464E-40
F3-410, 60 atoms: 1 F= -.77439780E+03 E0= -.77439780E+03  d E =-.868328E-64
O5, 30 atoms: 1 F= -.38711911E+03 E0= -.38711911E+03  d E =-.207763E-30
O6, 30 atoms: 1 F= -.38708008E+03 E0= -.38708008E+03  d E =-.131854E-22
O7, 30 atoms: 1 F= -.38702980E+03 E0= -.38702980E+03  d E =-.173834E-54
O8, 30 atoms: 1 F= -.38702652E+03 E0= -.38702652E+03  d E =-.102144E-16
O9, 30 atoms: 1 F= -.38700595E+03 E0= -.38700595E+03  d E =-.361006E-27
O10, 30 atoms: 1 F= -.38687260E+03 E0= -.38687260E+03  d E =-.282957E-11
O11, 30 atoms: 1 F= -.38685333E+03 E0= -.38685333E+03  d E =-.493114E-16
O12, 30 atoms: 1 F= -.38682424E+03 E0= -.38682424E+03  d E =-.398782E-33
O13, 30 atoms: 1 F= -.38677716E+03 E0= -.38677716E+03  d E =-.609790E-20
O14, 30 atoms: 1 F= -.38669956E+03 E0= -.38669956E+03  d E =-.247141-101
O15, 30 atoms: 1 F= -.38647298E+03 E0= -.38647298E+03  d E =-.110900E-23
O16, 30 atoms: 1 F= -.38607680E+03 E0= -.38607680E+03  d E =-.590803E-11
O17, 30 atoms: 1 F= -.38595657E+03 E0= -.38595657E+03  d E =-.603429E-23
O18, 30 atoms: 1 F= -.38580454E+03 E0= -.38580454E+03  d E =-.312087E-14

Orderings in DFT, in meV per atom from the lowest. Those without an earlier name are named O with their rank
| Ordering | Atoms | Space group | Volume (Å³/atom) | Gap in r²SCAN+rVV10 (eV) | DFT | Predicted with it left out |
| --- | --- | --- | --- | --- | --- | --- |
| F3-1 | 30 | P1 | 19.58 | 1.046 | 0.00 | −1.33 |
| F3-51 | 60 | P1 | 19.55 | 1.302 | 3.04 | 3.72 |
| F3-219 | 60 | P1 | 19.61 | 1.277 | 6.64 | 5.98 |
| F3-410 | 60 | P1 | 19.70 | 1.397 | 10.59 | 12.32 |
| O5 | 30 | P1 | 19.48 | 1.217 | 13.25 | 14.23 |
| O6 | 30 | P1 | 19.56 | 1.137 | 14.55 | 14.06 |
| O7 | 30 | P1 | 19.82 | 1.373 | 16.23 | 17.60 |
| O8 | 30 | P1 | 19.50 | 1.036 | 16.34 | 17.25 |
| O9 | 30 | P1 | 19.60 | 1.195 | 17.02 | 16.37 |
| O10 | 30 | P1 | 19.95 | 1.305 | 21.47 | 17.89 |
| O11 | 30 | P1 | 19.55 | 1.174 | 22.11 | 21.25 |
| O12 | 30 | P1 | 19.42 | 1.163 | 23.08 | 22.07 |
| O13 | 30 | P1 | 19.86 | 1.315 | 24.65 | 23.69 |
| O14 | 30 | P1 | 19.77 | 1.309 | 27.24 | 25.73 |
| O15 | 30 | P1 | 19.67 | 1.250 | 34.79 | 39.25 |
| O16 | 30 | P1 | 19.32 | 1.102 | 48.00 | 47.06 |
| O17 | 30 | P1 | 19.99 | 1.132 | 52.00 | 51.16 |
| O18 | 30 | P1 | 19.51 | 0.687 | 57.07 | 50.88 |

## The lowest new orderings as DFT relaxed them

O5: a 7.198, b 8.265, c 10.903, α 68.4, β 81.0, γ 76.5
Se 0.986 0.691 0.970
Se 0.588 0.190 0.352
Se 0.375 0.004 0.031
Se 0.638 0.203 0.682
Se 0.535 0.551 0.902
S 0.001 0.408 0.840
S 0.286 0.539 0.521
Al 0.394 0.246 0.535
Ag 0.528 0.906 0.324
Ag 0.381 0.783 0.603
Ag 0.393 0.318 0.850
B 0.122 0.044 0.143
Ag 0.572 0.206 0.094
B 0.199 0.678 0.362
Ag 0.960 0.105 0.836
S 0.172 0.071 0.622
Se 0.760 0.698 0.594
S 0.724 0.654 0.260
S 0.168 0.586 0.243
S 0.062 0.278 0.153
S 0.159 0.914 0.331
S 0.912 0.987 0.092
Ag 0.908 0.060 0.480
Ag 0.541 0.525 0.152
B 0.012 0.437 0.997
Ag 0.796 0.427 0.477
B 0.775 0.566 0.782
Ag 0.332 0.882 0.846
Ag 0.766 0.863 0.769
B 0.943 0.732 0.154
Energy 13.25 meV per atom.

O6: a 7.217, b 8.298, c 10.864, α 68.1, β 81.5, γ 77.0
S 0.959 0.684 0.978
S 0.586 0.181 0.349
Se 0.370 0.020 0.020
Se 0.642 0.209 0.676
S 0.536 0.543 0.913
S 0.982 0.421 0.846
Se 0.236 0.520 0.526
Al 0.418 0.228 0.526
Ag 0.525 0.900 0.335
Ag 0.375 0.722 0.617
Ag 0.400 0.336 0.841
B 0.126 0.055 0.137
Ag 0.558 0.203 0.101
B 0.193 0.686 0.345
Ag 0.996 0.113 0.817
Se 0.183 0.042 0.613
S 0.730 0.702 0.622
Se 0.734 0.634 0.281
S 0.189 0.605 0.215
S 0.074 0.283 0.154
S 0.153 0.916 0.324
Se 0.901 0.002 0.074
Ag 0.906 0.131 0.442
Ag 0.561 0.507 0.154
B 0.001 0.450 0.002
Ag 0.865 0.442 0.516
B 0.748 0.569 0.794
Ag 0.333 0.850 0.862
Ag 0.758 0.871 0.777
B 0.949 0.727 0.142
Energy 14.55 meV per atom.

O7: a 7.202, b 8.349, c 11.023, α 67.0, β 82.1, γ 77.5
S 0.945 0.679 0.985
Se 0.593 0.184 0.349
S 0.358 0.052 0.037
Se 0.634 0.207 0.682
Se 0.513 0.554 0.895
Se 0.988 0.413 0.843
S 0.262 0.524 0.513
Al 0.407 0.238 0.530
Ag 0.527 0.905 0.319
Ag 0.383 0.726 0.600
Ag 0.375 0.330 0.826
B 0.127 0.055 0.142
Ag 0.582 0.217 0.088
B 0.193 0.675 0.350
Ag 0.047 0.062 0.826
Se 0.187 0.036 0.611
S 0.741 0.714 0.604
S 0.722 0.653 0.265
S 0.170 0.591 0.227
S 0.058 0.278 0.164
S 0.155 0.905 0.327
Se 0.912 0.998 0.067
Ag 0.920 0.127 0.448
Ag 0.547 0.513 0.159
B 0.993 0.447 0.011
Ag 0.794 0.456 0.494
B 0.751 0.585 0.774
Ag 0.404 0.832 0.944
Ag 0.765 0.870 0.770
B 0.935 0.723 0.147
Energy 16.23 meV per atom.

O8: a 7.173, b 8.326, c 10.802, α 68.6, β 82.5, γ 77.4
S 0.968 0.692 0.972
Se 0.584 0.176 0.355
Se 0.371 0.003 0.032
Se 0.636 0.205 0.685
Se 0.527 0.549 0.904
S 0.989 0.424 0.841
S 0.263 0.530 0.521
Al 0.396 0.244 0.534
Ag 0.513 0.900 0.323
Ag 0.374 0.769 0.603
Ag 0.381 0.317 0.849
B 0.121 0.040 0.143
Ag 0.583 0.190 0.091
B 0.199 0.676 0.355
Ag 0.983 0.114 0.825
S 0.178 0.065 0.620
S 0.740 0.701 0.608
Se 0.736 0.642 0.271
S 0.194 0.605 0.218
Se 0.069 0.283 0.165
S 0.144 0.907 0.333
S 0.915 0.990 0.079
Ag 0.910 0.096 0.470
Ag 0.574 0.490 0.154
B 0.001 0.460 0.998
Ag 0.834 0.436 0.507
B 0.759 0.573 0.780
Ag 0.332 0.870 0.850
Ag 0.758 0.869 0.770
B 0.956 0.735 0.139
Energy 16.34 meV per atom.

O9: a 7.222, b 8.337, c 10.902, α 67.9, β 81.7, γ 75.5
Se 0.974 0.692 0.969
Se 0.588 0.198 0.350
Se 0.379 0.005 0.023
S 0.629 0.199 0.682
S 0.544 0.537 0.900
S 0.997 0.413 0.840
S 0.268 0.535 0.525
Al 0.408 0.247 0.537
Ag 0.533 0.911 0.336
Ag 0.379 0.746 0.612
Ag 0.415 0.317 0.845
B 0.136 0.047 0.139
Ag 0.545 0.223 0.101
B 0.201 0.677 0.360
Ag 0.973 0.110 0.826
Se 0.176 0.062 0.618
S 0.743 0.692 0.613
Se 0.721 0.641 0.274
S 0.176 0.587 0.238
S 0.087 0.278 0.150
S 0.169 0.911 0.326
Se 0.899 0.002 0.085
Ag 0.918 0.094 0.452
Ag 0.524 0.565 0.129
B 0.015 0.439 0.996
Ag 0.809 0.418 0.508
B 0.761 0.563 0.785
Ag 0.324 0.843 0.866
Ag 0.751 0.872 0.760
B 0.946 0.728 0.152
Energy 17.02 meV per atom.

O10: a 7.181, b 8.464, c 10.880, α 67.9, β 82.7, γ 77.9
S 0.959 0.672 0.982
Se 0.586 0.187 0.347
S 0.355 0.047 0.033
Se 0.631 0.189 0.691
Se 0.511 0.545 0.893
S 0.974 0.406 0.853
S 0.302 0.524 0.516
Al 0.400 0.242 0.531
Ag 0.538 0.905 0.314
Ag 0.410 0.833 0.594
Ag 0.350 0.322 0.824
B 0.125 0.057 0.138
Ag 0.578 0.213 0.084
B 0.203 0.663 0.360
Ag 0.048 0.062 0.825
S 0.167 0.080 0.604
Se 0.765 0.702 0.597
S 0.720 0.654 0.258
S 0.170 0.586 0.233
S 0.059 0.277 0.160
Se 0.154 0.907 0.339
Se 0.911 0.991 0.066
Ag 0.908 0.127 0.454
Ag 0.545 0.507 0.154
B 0.992 0.443 0.007
Ag 0.761 0.447 0.490
B 0.759 0.566 0.784
Ag 0.403 0.822 0.943
Ag 0.763 0.858 0.776
B 0.940 0.717 0.146
Energy 21.47 meV per atom.

O11: a 7.247, b 8.303, c 10.808, α 68.8, β 80.6, γ 76.2
S 0.970 0.678 0.980
S 0.581 0.186 0.351
Se 0.376 0.011 0.030
Se 0.644 0.194 0.679
Se 0.530 0.556 0.906
S 0.996 0.412 0.845
Se 0.276 0.534 0.528
Al 0.406 0.231 0.529
Ag 0.531 0.908 0.326
Ag 0.385 0.770 0.608
Ag 0.400 0.322 0.848
B 0.123 0.053 0.141
Ag 0.553 0.216 0.101
B 0.193 0.686 0.354
Ag 0.983 0.107 0.821
S 0.181 0.064 0.615
Se 0.760 0.699 0.598
S 0.725 0.650 0.265
S 0.170 0.591 0.235
S 0.060 0.282 0.158
S 0.155 0.918 0.328
Se 0.901 0.996 0.080
Ag 0.893 0.062 0.473
Ag 0.545 0.519 0.161
B 0.002 0.445 0.004
Ag 0.804 0.424 0.482
B 0.772 0.567 0.786
Ag 0.351 0.893 0.838
Ag 0.780 0.858 0.777
B 0.940 0.722 0.148
Energy 22.11 meV per atom.

O12: a 7.200, b 8.363, c 10.781, α 68.3, β 80.9, γ 75.6
S 0.964 0.692 0.977
S 0.576 0.191 0.352
Se 0.379 0.999 0.025
S 0.635 0.194 0.674
Se 0.534 0.548 0.904
S 0.007 0.427 0.839
S 0.290 0.534 0.519
Al 0.409 0.246 0.530
Ag 0.539 0.905 0.334
Ag 0.373 0.762 0.611
Ag 0.429 0.303 0.847
B 0.132 0.041 0.142
Ag 0.529 0.218 0.109
B 0.205 0.675 0.359
Ag 0.969 0.125 0.830
Se 0.160 0.077 0.613
Se 0.757 0.700 0.593
S 0.730 0.647 0.270
S 0.177 0.592 0.234
Se 0.079 0.283 0.165
S 0.168 0.908 0.330
Se 0.894 0.999 0.089
Ag 0.890 0.055 0.464
Ag 0.554 0.523 0.157
B 0.010 0.461 0.997
Ag 0.808 0.408 0.486
B 0.774 0.571 0.782
Ag 0.319 0.870 0.848
Ag 0.758 0.869 0.768
B 0.940 0.725 0.150
Energy 23.08 meV per atom.

O13: a 7.208, b 8.411, c 10.885, α 68.0, β 81.6, γ 77.4
Se 0.980 0.684 0.970
Se 0.579 0.190 0.347
Se 0.369 0.017 0.031
Se 0.626 0.193 0.682
S 0.544 0.530 0.902
Se 0.002 0.402 0.833
S 0.284 0.537 0.517
Al 0.386 0.254 0.528
Ag 0.509 0.912 0.325
Ag 0.409 0.842 0.611
Ag 0.401 0.321 0.845
B 0.117 0.042 0.145
Ag 0.593 0.197 0.091
B 0.197 0.677 0.359
Ag 0.017 0.076 0.829
S 0.157 0.086 0.606
S 0.739 0.693 0.609
Se 0.714 0.652 0.266
S 0.173 0.596 0.232
S 0.063 0.271 0.159
S 0.142 0.908 0.333
S 0.918 0.986 0.080
Ag 0.906 0.119 0.451
Ag 0.542 0.516 0.143
B 0.010 0.432 0.003
Ag 0.789 0.441 0.501
B 0.752 0.563 0.781
Ag 0.359 0.817 0.902
Ag 0.758 0.863 0.767
B 0.948 0.735 0.147
Energy 24.65 meV per atom.

O14: a 7.328, b 8.537, c 10.950, α 65.2, β 80.7, γ 72.7
S 0.970 0.717 0.923
Se 0.560 0.199 0.361
S 0.354 0.063 0.023
Se 0.601 0.200 0.656
Se 0.546 0.529 0.901
S 0.008 0.442 0.812
S 0.296 0.520 0.495
B 0.401 0.276 0.515
Ag 0.390 0.895 0.475
Ag 0.289 0.821 0.758
Ag 0.409 0.337 0.822
B 0.116 0.077 0.122
Ag 0.548 0.050 0.200
B 0.224 0.673 0.330
Ag 0.070 0.121 0.816
Se 0.174 0.146 0.575
Se 0.729 0.691 0.570
Se 0.690 0.667 0.263
S 0.230 0.598 0.198
S 0.053 0.310 0.135
S 0.148 0.908 0.313
S 0.908 0.054 0.049
Ag 0.882 0.987 0.474
Ag 0.686 0.438 0.151
B 0.008 0.477 0.967
Ag 0.843 0.381 0.470
B 0.762 0.571 0.761
Ag 0.447 0.781 0.997
Ag 0.704 0.863 0.745
Al 0.942 0.759 0.120
Energy 27.24 meV per atom.

O15: a 7.207, b 8.329, c 10.889, α 68.0, β 81.4, γ 77.7
Se 0.973 0.692 0.966
Se 0.593 0.187 0.355
Se 0.371 0.999 0.029
S 0.644 0.195 0.678
Se 0.532 0.542 0.899
S 0.996 0.414 0.832
S 0.307 0.530 0.531
Al 0.408 0.243 0.542
Ag 0.536 0.906 0.323
Ag 0.409 0.820 0.601
Ag 0.418 0.297 0.844
B 0.120 0.045 0.137
Ag 0.577 0.202 0.093
B 0.206 0.663 0.377
Ag 0.961 0.109 0.833
S 0.176 0.077 0.626
S 0.756 0.691 0.603
S 0.712 0.657 0.257
Se 0.166 0.566 0.250
S 0.065 0.277 0.144
Se 0.154 0.915 0.342
S 0.909 0.984 0.089
Ag 0.914 0.109 0.473
Ag 0.541 0.518 0.149
B 0.006 0.440 0.990
Ag 0.769 0.451 0.487
B 0.768 0.563 0.776
Ag 0.314 0.859 0.860
Ag 0.755 0.869 0.760
B 0.931 0.731 0.151
Energy 34.79 meV per atom.

O16: a 7.204, b 8.309, c 10.941, α 68.2, β 79.5, γ 73.0
Se 0.970 0.714 0.942
S 0.546 0.194 0.376
Se 0.369 0.007 0.027
Se 0.614 0.201 0.655
Se 0.545 0.542 0.920
S 0.016 0.411 0.831
Se 0.256 0.518 0.522
B 0.405 0.248 0.527
Ag 0.514 0.912 0.356
Ag 0.361 0.741 0.622
Ag 0.445 0.306 0.854
B 0.110 0.065 0.136
Ag 0.510 0.209 0.124
B 0.210 0.681 0.343
Ag 0.967 0.119 0.825
Se 0.192 0.095 0.604
S 0.734 0.669 0.612
S 0.709 0.635 0.306
S 0.230 0.601 0.211
S 0.065 0.302 0.145
S 0.145 0.919 0.324
S 0.883 0.045 0.081
Ag 0.882 0.054 0.467
Ag 0.636 0.470 0.172
B 0.015 0.455 0.983
Ag 0.876 0.397 0.504
B 0.771 0.554 0.783
Ag 0.332 0.874 0.845
Ag 0.750 0.865 0.744
Al 0.926 0.747 0.156
Energy 48.00 meV per atom.

O17: a 7.270, b 8.571, c 10.890, α 67.6, β 81.1, γ 73.1
Se 0.941 0.721 0.965
Se 0.558 0.224 0.352
Se 0.392 0.979 0.010
S 0.625 0.178 0.643
S 0.534 0.508 0.909
S 0.992 0.428 0.847
S 0.337 0.507 0.521
B 0.411 0.269 0.524
Ag 0.539 0.925 0.343
Ag 0.376 0.870 0.609
Ag 0.506 0.266 0.839
Al 0.114 0.038 0.147
Ag 0.480 0.225 0.113
B 0.215 0.665 0.379
Ag 0.170 0.147 0.810
S 0.192 0.169 0.578
Se 0.718 0.668 0.604
Se 0.706 0.651 0.278
Se 0.171 0.604 0.234
S 0.079 0.307 0.154
S 0.166 0.891 0.371
S 0.848 0.008 0.095
Ag 0.849 0.985 0.479
Ag 0.550 0.543 0.133
B 0.001 0.466 0.999
Ag 0.873 0.356 0.464
B 0.745 0.548 0.795
Ag 0.292 0.788 0.894
Ag 0.704 0.856 0.758
B 0.908 0.761 0.150
Energy 52.00 meV per atom.

O18: a 7.002, b 8.566, c 10.850, α 68.1, β 79.6, γ 77.1
Se 0.968 0.712 0.958
S 0.551 0.208 0.362
Se 0.393 0.993 0.039
Se 0.602 0.208 0.651
Se 0.529 0.521 0.903
S 0.998 0.395 0.835
S 0.294 0.494 0.506
B 0.395 0.261 0.513
Ag 0.510 0.938 0.334
Ag 0.436 0.849 0.617
Ag 0.386 0.289 0.845
B 0.135 0.020 0.165
Ag 0.599 0.200 0.085
B 0.203 0.648 0.355
Ag 0.020 0.094 0.830
Se 0.174 0.107 0.592
S 0.768 0.693 0.611
Se 0.701 0.665 0.269
S 0.170 0.595 0.215
S 0.102 0.238 0.185
S 0.150 0.868 0.350
S 0.924 0.991 0.091
Ag 0.906 0.169 0.421
Ag 0.555 0.499 0.155
Al 0.910 0.424 0.036
Ag 0.795 0.460 0.503
B 0.777 0.541 0.775
Ag 0.346 0.829 0.893
Ag 0.749 0.895 0.764
B 0.940 0.749 0.139
Energy 57.07 meV per atom.

## Every temperature

Canonical Monte Carlo (mchammer), cooling 16 boxes of 6×4×4 cells with 1920 shared sites, for about 139 kept sweeps at each temperature. Energies are from the lowest ordering in DFT, and ± is the standard error over the boxes. Vibrations are left out. The random limit has 61.82 meV per atom (± 3.15 over refits). That ± is of its height over the lowest ordering's fitted energy. The limit has an entropy of 0.4088 k per atom, from which the rest is integrated. Its error grows on cooling, and can take it below zero
| T (K) | Energy (meV/atom) | Heat capacity (k per shared site) | Entropy (k/atom) | Free energy (meV/atom) |
| --- | --- | --- | --- | --- |
| 40000 | 59.33 ± 0.06 | 0.001 ± 0.000 | 0.4084 | −1348.54 |
| 16000 | 55.32 ± 0.06 | 0.007 ± 0.000 | 0.4064 | −505.02 |
| 9000 | 49.73 ± 0.04 | 0.026 ± 0.001 | 0.4008 | −261.10 |
| 6000 | 43.58 ± 0.06 | 0.049 ± 0.003 | 0.3909 | −158.51 |
| 4000 | 35.02 ± 0.05 | 0.097 ± 0.005 | 0.3702 | −92.58 |
| 3000 | 27.80 ± 0.08 | 0.136 ± 0.009 | 0.3457 | −61.58 |
| 2400 | 22.45 ± 0.07 | 0.158 ± 0.006 | 0.3224 | −44.24 |
| 2000 | 18.28 ± 0.07 | 0.163 ± 0.008 | 0.3003 | −33.47 |
| 1700 | 14.99 ± 0.07 | 0.178 ± 0.008 | 0.2795 | −25.95 |
| 1450 | 11.91 ± 0.04 | 0.187 ± 0.011 | 0.2566 | −20.16 |
| 1200 | 8.97 ± 0.05 | 0.199 ± 0.007 | 0.2307 | −14.88 |
| 1050 | 7.14 ± 0.02 | 0.213 ± 0.007 | 0.2117 | −12.02 |
| 1004 | 6.51 ± 0.03 | 0.218 ± 0.006 | 0.2045 | −11.19 |
| 964 | 6.04 ± 0.02 | 0.212 ± 0.005 | 0.1991 | −10.50 |
| 924 | 5.55 ± 0.02 | 0.209 ± 0.005 | 0.1930 | −9.82 |
| 900 | 5.23 ± 0.01 | 0.209 ± 0.003 | 0.1890 | −9.42 |
| 844 | 4.60 ± 0.02 | 0.203 ± 0.004 | 0.1805 | −8.53 |
| 803 | 4.08 ± 0.01 | 0.202 ± 0.004 | 0.1732 | −7.91 |
| 780 | 3.81 ± 0.01 | 0.205 ± 0.004 | 0.1693 | −7.57 |
| 763 | 3.61 ± 0.01 | 0.199 ± 0.004 | 0.1663 | −7.32 |
| 723 | 3.15 ± 0.01 | 0.201 ± 0.003 | 0.1591 | −6.76 |
| 680 | 2.63 ± 0.01 | 0.202 ± 0.004 | 0.1505 | −6.19 |
| 643 | 2.21 ± 0.01 | 0.190 ± 0.003 | 0.1430 | −5.72 |
| 600 | 1.71 ± 0.01 | 0.193 ± 0.004 | 0.1338 | −5.20 |
| 520 | 0.90 ± 0.01 | 0.170 ± 0.006 | 0.1169 | −4.34 |
| 450 | 0.25 ± 0.01 | 0.147 ± 0.007 | 0.1011 | −3.68 |
| 390 | −0.24 ± 0.01 | 0.119 ± 0.006 | 0.0876 | −3.19 |
| 340 | −0.55 ± 0.01 | 0.096 ± 0.004 | 0.0776 | −2.83 |
| 300 | −0.76 ± 0.01 | 0.080 ± 0.006 | 0.0700 | −2.57 |
| 260 | −0.93 ± 0.00 | 0.063 ± 0.004 | 0.0631 | −2.34 |
| 225 | −1.06 ± 0.00 | 0.057 ± 0.004 | 0.0566 | −2.16 |
| 195 | −1.16 ± 0.00 | 0.059 ± 0.004 | 0.0510 | −2.02 |
| 170 | −1.25 ± 0.00 | 0.069 ± 0.006 | 0.0454 | −1.92 |
| 145 | −1.37 ± 0.01 | 0.065 ± 0.005 | 0.0368 | −1.83 |
| 125 | −1.45 ± 0.00 | 0.055 ± 0.005 | 0.0301 | −1.77 |
| 105 | −1.52 ± 0.00 | 0.055 ± 0.007 | 0.0223 | −1.72 |
| 90 | −1.58 ± 0.00 | 0.033 ± 0.003 | 0.0156 | −1.70 |
| 75 | −1.62 ± 0.00 | 0.025 ± 0.005 | 0.0094 | −1.68 |
| 62 | −1.64 ± 0.00 | 0.012 ± 0.003 | 0.0057 | −1.67 |
| 50 | −1.66 ± 0.00 | 0.004 ± 0.002 | 0.0024 | −1.67 |
| 40 | −1.66 ± 0.00 | 0.004 ± 0.002 | 0.0015 | −1.67 |

Order of B/Al in those boxes. α is the Warren–Cowley parameter of a shell, with its number of neighbours: negative where unlike neighbours are commoner than by chance. The strongest wave's share of the occupations' variance, and the correlation beyond a quarter of the box along each axis (a root mean square), are near 0 without long-range order. Both leave out the order that comes from each element's preference for kinds of site, which the next table has, so they are also 0 in a crystal that is fully ordered in that way
| T (K) | α at 2.83 Å (0.333) | α at 2.99 Å (0.333) | α at 3.16 Å (0.333) | α at 3.19 Å (0.333) | α at 3.21 Å (0.333) | Strongest wave | Far along a | Far along b | Far along c |
| --- | --- | --- | --- | --- | --- | --- | --- | --- | --- |
| 40000 | 0.080 | 0.015 | −0.003 | 0.019 | 0.036 | 0.045 | 0.05 | 0.04 | 0.05 |
| 16000 | 0.184 | 0.060 | 0.044 | 0.056 | 0.113 | 0.045 | 0.05 | 0.05 | 0.05 |
| 9000 | 0.346 | 0.128 | 0.104 | 0.121 | 0.202 | 0.044 | 0.05 | 0.05 | 0.04 |
| 6000 | 0.505 | 0.242 | 0.216 | 0.229 | 0.337 | 0.042 | 0.05 | 0.04 | 0.04 |
| 4000 | 0.725 | 0.392 | 0.365 | 0.409 | 0.532 | 0.036 | 0.04 | 0.04 | 0.04 |
| 3000 | 0.856 | 0.566 | 0.521 | 0.597 | 0.700 | 0.026 | 0.03 | 0.03 | 0.03 |
| 2400 | 0.927 | 0.703 | 0.658 | 0.730 | 0.806 | 0.018 | 0.02 | 0.02 | 0.02 |
| 2000 | 0.966 | 0.799 | 0.767 | 0.826 | 0.880 | 0.012 | 0.01 | 0.01 | 0.01 |
| 1700 | 0.984 | 0.878 | 0.843 | 0.892 | 0.922 | 0.007 | 0.01 | 0.01 | 0.01 |
| 1450 | 0.996 | 0.931 | 0.913 | 0.946 | 0.962 | 0.003 | 0.00 | 0.00 | 0.00 |
| 1200 | 0.999 | 0.970 | 0.959 | 0.978 | 0.984 | 0.001 | 0.00 | 0.00 | 0.00 |
| 1050 | 1.000 | 0.982 | 0.977 | 0.991 | 0.993 | 0.000 | 0.00 | 0.00 | 0.00 |
| 1004 | 1.000 | 0.990 | 0.987 | 0.995 | 0.996 | 0.000 | 0.00 | 0.00 | 0.00 |
| 964 | 1.000 | 0.993 | 0.991 | 0.996 | 0.997 | 0.000 | 0.00 | 0.00 | 0.00 |
| 924 | 1.000 | 0.995 | 0.994 | 0.997 | 0.998 | 0.000 | 0.00 | 0.00 | 0.00 |
| 900 | 1.000 | 0.997 | 0.996 | 0.999 | 0.999 | 0.000 | 0.00 | 0.00 | 0.00 |
| 844 | 1.000 | 0.998 | 0.998 | 0.999 | 0.999 | 0.000 | 0.00 | 0.00 | 0.00 |
| 803 | 1.000 | 1.000 | 1.000 | 1.000 | 1.000 | 0.000 | 0.00 | 0.00 | 0.00 |
| 780 | 1.000 | 0.999 | 0.999 | 1.000 | 1.000 | 0.000 | 0.00 | 0.00 | 0.00 |
| 763 | 1.000 | 1.000 | 1.000 | 1.000 | 1.000 | 0.000 | 0.00 | 0.00 | 0.00 |
| 723 | 1.000 | 1.000 | 1.000 | 1.000 | 1.000 | 0.000 | 0.00 | 0.00 | 0.00 |
| 680 | 1.000 | 1.000 | 1.000 | 1.000 | 1.000 | 0.000 | 0.00 | 0.00 | 0.00 |
| 643 | 1.000 | 1.000 | 1.000 | 1.000 | 1.000 | 0.000 | 0.00 | 0.00 | 0.00 |
| 600 | 1.000 | 1.000 | 1.000 | 1.000 | 1.000 | 0.000 | 0.00 | 0.00 | 0.00 |
| 520 | 1.000 | 1.000 | 1.000 | 1.000 | 1.000 | 0.000 | 0.00 | 0.00 | 0.00 |
| 450 | 1.000 | 1.000 | 1.000 | 1.000 | 1.000 | 0.000 | 0.00 | 0.00 | 0.00 |
| 390 | 1.000 | 1.000 | 1.000 | 1.000 | 1.000 | 0.000 | 0.00 | 0.00 | 0.00 |
| 340 | 1.000 | 1.000 | 1.000 | 1.000 | 1.000 | 0.000 | 0.00 | 0.00 | 0.00 |
| 300 | 1.000 | 1.000 | 1.000 | 1.000 | 1.000 | 0.000 | 0.00 | 0.00 | 0.00 |
| 260 | 1.000 | 1.000 | 1.000 | 1.000 | 1.000 | 0.000 | 0.00 | 0.00 | 0.00 |
| 225 | 1.000 | 1.000 | 1.000 | 1.000 | 1.000 | 0.000 | 0.00 | 0.00 | 0.00 |
| 195 | 1.000 | 1.000 | 1.000 | 1.000 | 1.000 | 0.000 | 0.00 | 0.00 | 0.00 |
| 170 | 1.000 | 1.000 | 1.000 | 1.000 | 1.000 | 0.000 | 0.00 | 0.00 | 0.00 |
| 145 | 1.000 | 1.000 | 1.000 | 1.000 | 1.000 | 0.000 | 0.00 | 0.00 | 0.00 |
| 125 | 1.000 | 1.000 | 1.000 | 1.000 | 1.000 | 0.000 | 0.00 | 0.00 | 0.00 |
| 105 | 1.000 | 1.000 | 1.000 | 1.000 | 1.000 | 0.000 | 0.00 | 0.00 | 0.00 |
| 90 | 1.000 | 1.000 | 1.000 | 1.000 | 1.000 | 0.000 | 0.00 | 0.00 | 0.00 |
| 75 | 1.000 | 1.000 | 1.000 | 1.000 | 1.000 | 0.000 | 0.00 | 0.00 | 0.00 |
| 62 | 1.000 | 1.000 | 1.000 | 1.000 | 1.000 | 0.000 | 0.00 | 0.00 | 0.00 |
| 50 | 1.000 | 1.000 | 1.000 | 1.000 | 1.000 | 0.000 | 0.00 | 0.00 | 0.00 |
| 40 | 1.000 | 1.000 | 1.000 | 1.000 | 1.000 | 0.000 | 0.00 | 0.00 | 0.00 |

Order of S/Se in those boxes. α is the Warren–Cowley parameter of a shell, with its number of neighbours: negative where unlike neighbours are commoner than by chance. The strongest wave's share of the occupations' variance, and the correlation beyond a quarter of the box along each axis (a root mean square), are near 0 without long-range order. Both leave out the order that comes from each element's preference for kinds of site, which the next table has, so they are also 0 in a crystal that is fully ordered in that way
| T (K) | α at 3.09 Å (0.143) | α at 3.10 Å (0.143) | α at 3.14 Å (0.143) | α at 3.15 Å (0.143) | α at 3.16 Å (0.143) | Strongest wave | Far along a | Far along b | Far along c |
| --- | --- | --- | --- | --- | --- | --- | --- | --- | --- |
| 40000 | 0.010 | 0.007 | −0.005 | 0.003 | 0.005 | 0.035 | 0.03 | 0.03 | 0.03 |
| 16000 | 0.015 | −0.012 | 0.016 | 0.027 | 0.019 | 0.035 | 0.03 | 0.03 | 0.03 |
| 9000 | 0.050 | −0.017 | 0.039 | 0.032 | 0.036 | 0.034 | 0.03 | 0.03 | 0.03 |
| 6000 | 0.066 | −0.031 | 0.052 | 0.031 | 0.063 | 0.034 | 0.03 | 0.03 | 0.03 |
| 4000 | 0.124 | −0.071 | 0.061 | 0.047 | 0.121 | 0.034 | 0.03 | 0.03 | 0.03 |
| 3000 | 0.198 | −0.107 | 0.092 | 0.089 | 0.155 | 0.032 | 0.03 | 0.03 | 0.03 |
| 2400 | 0.270 | −0.161 | 0.127 | 0.104 | 0.206 | 0.031 | 0.03 | 0.03 | 0.03 |
| 2000 | 0.342 | −0.210 | 0.174 | 0.148 | 0.266 | 0.029 | 0.03 | 0.03 | 0.02 |
| 1700 | 0.425 | −0.265 | 0.221 | 0.189 | 0.324 | 0.028 | 0.02 | 0.03 | 0.02 |
| 1450 | 0.517 | −0.340 | 0.264 | 0.228 | 0.387 | 0.026 | 0.02 | 0.02 | 0.02 |
| 1200 | 0.633 | −0.428 | 0.343 | 0.298 | 0.465 | 0.024 | 0.02 | 0.02 | 0.02 |
| 1050 | 0.715 | −0.511 | 0.394 | 0.346 | 0.524 | 0.022 | 0.02 | 0.02 | 0.02 |
| 1004 | 0.740 | −0.547 | 0.418 | 0.365 | 0.544 | 0.021 | 0.02 | 0.02 | 0.02 |
| 964 | 0.755 | −0.564 | 0.446 | 0.396 | 0.569 | 0.021 | 0.02 | 0.02 | 0.02 |
| 924 | 0.783 | −0.585 | 0.465 | 0.415 | 0.586 | 0.020 | 0.02 | 0.02 | 0.02 |
| 900 | 0.795 | −0.610 | 0.478 | 0.426 | 0.600 | 0.020 | 0.02 | 0.02 | 0.02 |
| 844 | 0.825 | −0.642 | 0.512 | 0.461 | 0.627 | 0.019 | 0.02 | 0.02 | 0.02 |
| 803 | 0.846 | −0.675 | 0.545 | 0.490 | 0.655 | 0.018 | 0.02 | 0.02 | 0.02 |
| 780 | 0.861 | −0.688 | 0.564 | 0.511 | 0.667 | 0.018 | 0.02 | 0.02 | 0.02 |
| 763 | 0.870 | −0.701 | 0.574 | 0.519 | 0.675 | 0.018 | 0.02 | 0.02 | 0.02 |
| 723 | 0.887 | −0.737 | 0.604 | 0.555 | 0.704 | 0.017 | 0.02 | 0.02 | 0.02 |
| 680 | 0.909 | −0.769 | 0.646 | 0.596 | 0.734 | 0.016 | 0.02 | 0.02 | 0.02 |
| 643 | 0.927 | −0.796 | 0.682 | 0.631 | 0.762 | 0.016 | 0.02 | 0.01 | 0.01 |
| 600 | 0.944 | −0.835 | 0.722 | 0.682 | 0.794 | 0.015 | 0.01 | 0.01 | 0.01 |
| 520 | 0.972 | −0.896 | 0.799 | 0.761 | 0.848 | 0.014 | 0.01 | 0.01 | 0.01 |
| 450 | 0.986 | −0.947 | 0.873 | 0.844 | 0.903 | 0.012 | 0.01 | 0.01 | 0.01 |
| 390 | 0.995 | −0.992 | 0.927 | 0.908 | 0.941 | 0.011 | 0.01 | 0.01 | 0.01 |
| 340 | 0.998 | −1.014 | 0.961 | 0.950 | 0.967 | 0.011 | 0.01 | 0.01 | 0.01 |
| 300 | 1.000 | −1.029 | 0.981 | 0.975 | 0.984 | 0.010 | 0.01 | 0.01 | 0.01 |
| 260 | 1.000 | −1.036 | 0.992 | 0.989 | 0.993 | 0.009 | 0.01 | 0.01 | 0.01 |
| 225 | 1.000 | −1.040 | 0.997 | 0.997 | 0.998 | 0.008 | 0.01 | 0.01 | 0.01 |
| 195 | 1.000 | −1.041 | 0.999 | 0.999 | 0.999 | 0.007 | 0.01 | 0.01 | 0.01 |
| 170 | 1.000 | −1.042 | 1.000 | 1.000 | 1.000 | 0.006 | 0.01 | 0.01 | 0.01 |
| 145 | 1.000 | −1.042 | 1.000 | 1.000 | 1.000 | 0.005 | 0.01 | 0.01 | 0.01 |
| 125 | 1.000 | −1.042 | 1.000 | 1.000 | 1.000 | 0.004 | 0.00 | 0.00 | 0.00 |
| 105 | 1.000 | −1.042 | 1.000 | 1.000 | 1.000 | 0.003 | 0.00 | 0.00 | 0.00 |
| 90 | 1.000 | −1.042 | 1.000 | 1.000 | 1.000 | 0.002 | 0.00 | 0.00 | 0.00 |
| 75 | 1.000 | −1.042 | 1.000 | 1.000 | 1.000 | 0.001 | 0.00 | 0.00 | 0.00 |
| 62 | 1.000 | −1.042 | 1.000 | 1.000 | 1.000 | 0.000 | 0.00 | 0.00 | 0.00 |
| 50 | 1.000 | −1.042 | 1.000 | 1.000 | 1.000 | 0.000 | 0.00 | 0.00 | 0.00 |
| 40 | 1.000 | −1.042 | 1.000 | 1.000 | 1.000 | 0.000 | 0.00 | 0.00 | 0.00 |

The three sizes side by side, as 4×2×2 / 4×4×2 / 6×4×4 cells, with about 2667 / 772 / 139 kept sweeps at each temperature. A larger box whose energy stays above a smaller one's may have fallen out of equilibrium, and its entropy is then too high
| T (K) | Energy (meV/atom) | Heat capacity (k per shared site) | Strongest wave of B/Al |
| --- | --- | --- | --- |
| 40000 | 59.25 / 59.31 / 59.33 | 0.00 / 0.00 / 0.00 | 0.19 / 0.11 / 0.05 |
| 16000 | 55.22 / 55.29 / 55.32 | 0.01 / 0.01 / 0.01 | 0.19 / 0.11 / 0.04 |
| 9000 | 49.80 / 49.74 / 49.73 | 0.02 / 0.03 / 0.03 | 0.18 / 0.11 / 0.04 |
| 6000 | 43.34 / 43.45 / 43.58 | 0.05 / 0.05 / 0.05 | 0.17 / 0.10 / 0.04 |
| 4000 | 34.70 / 34.92 / 35.02 | 0.10 / 0.11 / 0.10 | 0.13 / 0.09 / 0.04 |
| 3000 | 27.50 / 27.87 / 27.80 | 0.14 / 0.15 / 0.14 | 0.10 / 0.06 / 0.03 |
| 2400 | 22.15 / 22.32 / 22.45 | 0.17 / 0.17 / 0.16 | 0.06 / 0.04 / 0.02 |
| 2000 | 17.80 / 18.00 / 18.28 | 0.19 / 0.20 / 0.16 | 0.03 / 0.02 / 0.01 |
| 1700 | 14.40 / 14.73 / 14.99 | 0.20 / 0.19 / 0.18 | 0.01 / 0.01 / 0.01 |
| 1450 | 11.57 / 11.72 / 11.91 | 0.22 / 0.20 / 0.19 | 0.01 / 0.00 / 0.00 |
| 1200 | 8.61 / 8.76 / 8.97 | 0.20 / 0.21 / 0.20 | 0.00 / 0.00 / 0.00 |
| 1050 | 6.91 / 6.97 / 7.14 | 0.20 / 0.21 / 0.21 | 0.00 / 0.00 / 0.00 |
| 1004 | 6.36 / 6.45 / 6.51 | 0.20 / 0.20 / 0.22 | 0.00 / 0.00 / 0.00 |
| 964 | 5.91 / 5.96 / 6.04 | 0.20 / 0.20 / 0.21 | 0.00 / 0.00 / 0.00 |
| 924 | 5.43 / 5.49 / 5.55 | 0.20 / 0.20 / 0.21 | 0.00 / 0.00 / 0.00 |
| 900 | 5.16 / 5.18 / 5.23 | 0.20 / 0.21 / 0.21 | 0.00 / 0.00 / 0.00 |
| 844 | 4.53 / 4.55 / 4.60 | 0.21 / 0.21 / 0.20 | 0.00 / 0.00 / 0.00 |
| 803 | 4.03 / 4.07 / 4.08 | 0.20 / 0.21 / 0.20 | 0.00 / 0.00 / 0.00 |
| 780 | 3.75 / 3.77 / 3.81 | 0.21 / 0.20 / 0.21 | 0.00 / 0.00 / 0.00 |
| 763 | 3.53 / 3.59 / 3.61 | 0.20 / 0.21 / 0.20 | 0.00 / 0.00 / 0.00 |
| 723 | 3.08 / 3.13 / 3.15 | 0.21 / 0.21 / 0.20 | 0.00 / 0.00 / 0.00 |
| 680 | 2.59 / 2.62 / 2.63 | 0.20 / 0.20 / 0.20 | 0.00 / 0.00 / 0.00 |
| 643 | 2.17 / 2.20 / 2.21 | 0.20 / 0.20 / 0.19 | 0.00 / 0.00 / 0.00 |
| 600 | 1.67 / 1.71 / 1.71 | 0.19 / 0.19 / 0.19 | 0.00 / 0.00 / 0.00 |
| 520 | 0.83 / 0.86 / 0.90 | 0.17 / 0.17 / 0.17 | 0.00 / 0.00 / 0.00 |
| 450 | 0.19 / 0.22 / 0.25 | 0.15 / 0.15 / 0.15 | 0.00 / 0.00 / 0.00 |
| 390 | −0.26 / −0.27 / −0.24 | 0.12 / 0.12 / 0.12 | 0.00 / 0.00 / 0.00 |
| 340 | −0.58 / −0.58 / −0.55 | 0.10 / 0.09 / 0.10 | 0.00 / 0.00 / 0.00 |
| 300 | −0.77 / −0.76 / −0.76 | 0.08 / 0.08 / 0.08 | 0.00 / 0.00 / 0.00 |
| 260 | −0.94 / −0.94 / −0.93 | 0.07 / 0.06 / 0.06 | 0.00 / 0.00 / 0.00 |
| 225 | −1.08 / −1.06 / −1.06 | 0.06 / 0.06 / 0.06 | 0.00 / 0.00 / 0.00 |
| 195 | −1.19 / −1.18 / −1.16 | 0.06 / 0.06 / 0.06 | 0.00 / 0.00 / 0.00 |
| 170 | −1.28 / −1.27 / −1.25 | 0.07 / 0.07 / 0.07 | 0.00 / 0.00 / 0.00 |
| 145 | −1.38 / −1.37 / −1.37 | 0.07 / 0.07 / 0.06 | 0.00 / 0.00 / 0.00 |
| 125 | −1.47 / −1.45 / −1.45 | 0.08 / 0.07 / 0.05 | 0.00 / 0.00 / 0.00 |
| 105 | −1.56 / −1.54 / −1.52 | 0.07 / 0.06 / 0.05 | 0.00 / 0.00 / 0.00 |
| 90 | −1.62 / −1.59 / −1.58 | 0.06 / 0.07 / 0.03 | 0.00 / 0.00 / 0.00 |
| 75 | −1.66 / −1.64 / −1.62 | 0.02 / 0.03 / 0.02 | 0.00 / 0.00 / 0.00 |
| 62 | −1.66 / −1.66 / −1.64 | 0.02 / 0.02 / 0.01 | 0.00 / 0.00 / 0.00 |
| 50 | −1.67 / −1.67 / −1.66 | 0.00 / 0.00 / 0.00 | 0.00 / 0.00 / 0.00 |
| 40 | −1.67 / −1.67 / −1.66 | 0.00 / 0.00 / 0.00 | 0.00 / 0.00 / 0.00 |
